# More states and competing phases in DFT: BeCr2Pt2F12

DFT here is VASP in r²SCAN+rVV10.

S70, as DFT relaxed it:
P1; a 4.474, b 4.804, c 19.002, α 88.0, β 88.3, γ 89.9
Be 0.299 0.177 0.065
Be 0.800 0.832 0.066
Cr 0.594 0.976 0.277
Cr 0.298 0.916 0.705
Cr 0.784 0.410 0.774
Cr 0.109 0.489 0.206
Pt 0.446 0.588 0.491
Pt 0.709 0.458 0.928
Pt 0.076 0.905 0.430
Pt 0.816 0.887 0.552
F 0.552 0.237 0.705
F 0.047 0.593 0.706
F 0.365 0.810 0.205
F 0.855 0.167 0.209
F 0.525 0.731 0.777
F 0.038 0.089 0.773
F 0.848 0.654 0.275
F 0.338 0.297 0.276
F 0.098 0.072 0.625
F 0.328 0.789 0.340
F 0.798 0.576 0.424
F 0.300 0.247 0.428
F 0.592 0.230 0.554
F 0.095 0.556 0.557
F 0.883 0.661 0.133
F 0.395 0.358 0.000
F 0.904 0.682 0.999
F 0.463 0.894 0.065
F 0.358 0.332 0.134
F 0.547 0.240 0.850
F 0.794 0.111 0.356
F 0.566 0.747 0.642
F 0.001 0.559 0.850
F 0.961 0.118 0.063
Be has 4 F at 1.54–1.56 Å; Cr has 6 F at 1.87–1.93 Å; Pt has 4 F at 1.93–2.17 Å; Pt–Pt contacts of 2.53–2.55 Å.

The relaxation of S70 on the coarser k-mesh, printed by the script:
step   energy/eV  volume/Å³  force/(eV/Å)  pressure/GPa  cycles
   1  -430.03764    410.434        0.4049          1.21      26
   2  -430.02612    402.278        0.4106         2.668      17
   3  -430.09538    408.195        0.1451        -0.103      19
   4  -430.07379    406.948         0.219         -0.15      19
   5  -430.10162    407.953        0.0328         0.023      17

VASP's OSZICAR for S70, on the final 5×5×2 k-mesh:
       N       E                     dE             d eps       ncg     rms          rms(c)
DAV:   1     0.890167534951E+04    0.89017E+04   -0.15059E+05 22000   0.220E+03
DAV:   2     0.126323551682E+04   -0.76384E+04   -0.72794E+04 27032   0.121E+03
DAV:   3    -0.335250330323E+03   -0.15985E+04   -0.14859E+04 36512   0.630E+02
DAV:   4    -0.570078068964E+03   -0.23483E+03   -0.21644E+03 39640   0.308E+02
DAV:   5    -0.599813286588E+03   -0.29735E+02   -0.27776E+02 39720   0.915E+01
DAV:   6    -0.604809815995E+03   -0.49965E+01   -0.46654E+01 39472   0.408E+01    0.142E+02
DAV:   7    -0.436590032539E+03    0.16822E+03   -0.95970E+01 36224   0.733E+01    0.858E+01
DAV:   8    -0.428803067888E+03    0.77870E+01   -0.61307E+01 37288   0.553E+01    0.489E+01
DAV:   9    -0.431087349811E+03   -0.22843E+01   -0.10738E+01 39560   0.226E+01    0.433E+01
DAV:  10    -0.431390351060E+03   -0.30300E+00   -0.17964E+00 37672   0.116E+01    0.240E+01
DAV:  11    -0.430050326469E+03    0.13400E+01   -0.42977E+00 35536   0.303E+01    0.729E+00
DAV:  12    -0.430117330424E+03   -0.67004E-01   -0.12172E+00 39376   0.632E+00    0.448E+00
DAV:  13    -0.430110537241E+03    0.67932E-02   -0.10735E-01 38448   0.289E+00    0.359E+00
DAV:  14    -0.430106859735E+03    0.36775E-02   -0.60773E-02 37576   0.227E+00    0.261E+00
DAV:  15    -0.430105285790E+03    0.15739E-02   -0.12901E-02 38984   0.815E-01    0.157E+00
DAV:  16    -0.430102187481E+03    0.30983E-02   -0.31569E-03 38128   0.788E-01    0.861E-01
DAV:  17    -0.430100505431E+03    0.16820E-02   -0.27073E-03 36880   0.650E-01    0.384E-01
DAV:  18    -0.430100030820E+03    0.47461E-03   -0.18083E-03 36976   0.339E-01    0.270E-01
DAV:  19    -0.430099359972E+03    0.67085E-03   -0.19220E-04 26896   0.365E-01    0.899E-02
DAV:  20    -0.430099015789E+03    0.34418E-03   -0.64239E-04 34800   0.271E-01    0.657E-02
DAV:  21    -0.430098883118E+03    0.13267E-03   -0.41817E-04 33216   0.168E-01    0.619E-02
DAV:  22    -0.430098814247E+03    0.68871E-04   -0.14383E-04 30216   0.109E-01    0.572E-02
DAV:  23    -0.430098742767E+03    0.71480E-04   -0.56029E-05 18336   0.141E-01    0.329E-02
DAV:  24    -0.430098742680E+03    0.86853E-07   -0.15964E-04 31928   0.826E-02    0.295E-02
DAV:  25    -0.430098738803E+03    0.38772E-05   -0.14098E-05 15224   0.446E-02
   1 F= -.43009874E+03 E0= -.43009871E+03  d E =-.482921E-04  mag=    12.0017

S14, as DFT relaxed it:
P1; a 4.857, b 5.242, c 17.602, α 83.3, β 86.0, γ 89.9
Be 0.206 0.509 0.803
Be 0.476 0.999 0.805
Cr 0.027 0.461 0.993
Cr 0.529 0.959 0.995
Cr 0.240 0.525 0.511
Cr 0.740 0.024 0.512
Pt 0.905 0.251 0.688
Pt 0.921 0.752 0.151
Pt 0.312 0.538 0.308
Pt 0.809 0.035 0.310
F 0.184 0.472 0.891
F 0.876 0.003 0.612
F 0.945 0.333 0.479
F 0.051 0.526 0.609
F 0.855 0.782 0.966
F 0.378 0.276 0.779
F 0.330 0.776 0.773
F 0.924 0.488 0.768
F 0.783 0.990 0.775
F 0.427 0.215 0.545
F 0.341 0.638 0.023
F 0.426 0.958 0.893
F 0.434 0.529 0.413
F 0.625 0.955 0.099
F 0.718 0.278 0.965
F 0.852 0.455 0.094
F 0.057 0.838 0.480
F 0.659 0.375 0.272
F 0.009 0.043 0.208
F 0.220 0.547 0.199
F 0.960 0.690 0.345
F 0.203 0.143 0.023
F 0.537 0.714 0.544
F 0.603 0.033 0.413
Be has 4 F at 1.55–1.56 Å; Cr has 6 F at 1.89–1.92 Å; Pt has 4 F at 1.98–2.00 Å.

The relaxation of S14 on the coarser k-mesh, printed by the script:
step   energy/eV  volume/Å³  force/(eV/Å)  pressure/GPa  cycles
   1  -429.34281    458.128        0.2302         0.705      25
   2  -429.39132    449.019         0.233         1.157      14
   3  -429.43023    442.422        0.0912        -0.005      14
   4  -429.43036    443.408        0.0791        -0.104      14
   5  -429.43628    443.935        0.0379         0.153      15

VASP's OSZICAR for S14, on the final 5×5×2 k-mesh:
       N       E                     dE             d eps       ncg     rms          rms(c)
DAV:   1     0.874412937414E+04    0.87441E+04   -0.14988E+05 21928   0.214E+03
DAV:   2     0.124176649684E+04   -0.75024E+04   -0.71573E+04 27520   0.118E+03
DAV:   3    -0.328054097272E+03   -0.15698E+04   -0.14635E+04 36744   0.619E+02
DAV:   4    -0.564839419704E+03   -0.23679E+03   -0.21826E+03 39704   0.309E+02
DAV:   5    -0.595490154598E+03   -0.30651E+02   -0.28523E+02 39712   0.898E+01
DAV:   6    -0.600823874937E+03   -0.53337E+01   -0.49802E+01 39568   0.415E+01    0.135E+02
DAV:   7    -0.433899347976E+03    0.16692E+03   -0.96474E+01 36032   0.718E+01    0.849E+01
DAV:   8    -0.428143588846E+03    0.57558E+01   -0.56996E+01 37512   0.586E+01    0.503E+01
DAV:   9    -0.430280737889E+03   -0.21371E+01   -0.99225E+00 39488   0.216E+01    0.409E+01
DAV:  10    -0.430208846002E+03    0.71892E-01   -0.20564E+00 37080   0.156E+01    0.135E+01
DAV:  11    -0.429415120629E+03    0.79373E+00   -0.32171E+00 37760   0.218E+01    0.940E+00
DAV:  12    -0.429444346601E+03   -0.29226E-01   -0.58148E-01 38888   0.377E+00    0.339E+00
DAV:  13    -0.429439001283E+03    0.53453E-02   -0.73456E-02 38472   0.209E+00    0.280E+00
DAV:  14    -0.429440098543E+03   -0.10973E-02   -0.32347E-02 38096   0.131E+00    0.181E+00
DAV:  15    -0.429437292722E+03    0.28058E-02   -0.77217E-03 38184   0.136E+00    0.947E-01
DAV:  16    -0.429436990933E+03    0.30179E-03   -0.31689E-03 37408   0.350E-01    0.481E-01
DAV:  17    -0.429436941232E+03    0.49701E-04   -0.45050E-04 38224   0.198E-01    0.359E-01
DAV:  18    -0.429436790175E+03    0.15106E-03   -0.13209E-04 29776   0.179E-01    0.172E-01
DAV:  19    -0.429436749002E+03    0.41172E-04   -0.24855E-04 33512   0.974E-02    0.132E-01
DAV:  20    -0.429436648889E+03    0.10011E-03   -0.83875E-06 14376   0.125E-01    0.593E-02
DAV:  21    -0.429436601746E+03    0.47142E-04   -0.10170E-04 27096   0.108E-01    0.305E-02
DAV:  22    -0.429436589220E+03    0.12526E-04   -0.65750E-05 20448   0.687E-02    0.352E-02
DAV:  23    -0.429436574420E+03    0.14800E-04   -0.18271E-05 16872   0.775E-02    0.367E-02
DAV:  24    -0.429436574783E+03   -0.36251E-06   -0.70509E-05 21704   0.522E-02
   1 F= -.42943657E+03 E0= -.42943657E+03  d E =-.503218E-28  mag=    12.0017

S26, as DFT relaxed it:
Cc; a 7.088, b 7.046, c 17.917, α 90.0, β 97.7, γ 90.0
Be 4a 0.262 0.423 0.862
Cr 4a 0.335 0.343 0.511
Cr 4a 0.834 0.342 0.510
Pt 4a 0.941 0.392 0.711
Pt 4a 0.939 0.888 0.710
F 4a 0.962 0.784 0.609
F 4a 0.220 0.594 0.912
F 4a 0.889 0.408 0.979
F 4a 0.843 0.752 0.911
F 4a 0.073 0.909 0.481
F 4a 0.703 0.310 0.751
F 4a 0.415 0.485 0.812
F 4a 0.073 0.356 0.815
F 4a 0.177 0.473 0.672
F 4a 0.282 0.593 0.542
F 4a 0.806 0.435 0.608
F 4a 0.095 0.724 0.039
Be has 4 F at 1.55 Å; Cr has 6 F at 1.90–1.91 Å; Pt has 4 F at 1.98–2.00 Å.

The relaxation of S26 on the coarser k-mesh, printed by the script:
step   energy/eV  volume/Å³  force/(eV/Å)  pressure/GPa  cycles
   1   -429.4045    452.327        0.2373         0.773      22
   2  -429.44207    443.339        0.2317         1.407      13
   3  -429.47788    442.054        0.0486        -0.017      14
   4  -429.46609    442.726        0.0648        -0.229      15
   5  -429.47988    443.332        0.0184         0.086      14

VASP's OSZICAR for S26, on the final 5×5×2 k-mesh:
       N       E                     dE             d eps       ncg     rms          rms(c)
DAV:   1     0.874465313545E+04    0.87447E+04   -0.14975E+05 15272   0.214E+03
DAV:   2     0.124849481151E+04   -0.74962E+04   -0.71487E+04 19064   0.118E+03
DAV:   3    -0.328424014210E+03   -0.15769E+04   -0.14695E+04 25408   0.621E+02
DAV:   4    -0.565612836674E+03   -0.23719E+03   -0.21883E+03 27312   0.311E+02
DAV:   5    -0.596173651646E+03   -0.30561E+02   -0.28539E+02 27520   0.921E+01
DAV:   6    -0.601435843572E+03   -0.52622E+01   -0.49253E+01 27208   0.413E+01    0.133E+02
DAV:   7    -0.434481275567E+03    0.16695E+03   -0.10085E+02 25232   0.715E+01    0.843E+01
DAV:   8    -0.428354339911E+03    0.61269E+01   -0.58616E+01 26088   0.610E+01    0.494E+01
DAV:   9    -0.430305160503E+03   -0.19508E+01   -0.93923E+00 27232   0.204E+01    0.408E+01
DAV:  10    -0.430261630500E+03    0.43530E-01   -0.23820E+00 25392   0.167E+01    0.124E+01
DAV:  11    -0.429447621712E+03    0.81401E+00   -0.34312E+00 26368   0.230E+01    0.100E+01
DAV:  12    -0.429488994591E+03   -0.41373E-01   -0.64889E-01 27040   0.390E+00    0.376E+00
DAV:  13    -0.429485696134E+03    0.32985E-02   -0.66928E-02 25808   0.207E+00    0.280E+00
DAV:  14    -0.429485599477E+03    0.96658E-04   -0.33568E-02 26224   0.138E+00    0.190E+00
DAV:  15    -0.429481144613E+03    0.44549E-02   -0.11019E-02 26288   0.160E+00    0.899E-01
DAV:  16    -0.429481071064E+03    0.73549E-04   -0.31256E-03 26288   0.365E-01    0.462E-01
DAV:  17    -0.429481098584E+03   -0.27520E-04   -0.52182E-04 25040   0.179E-01    0.389E-01
DAV:  18    -0.429481011629E+03    0.86955E-04   -0.14545E-04 19944   0.182E-01    0.185E-01
DAV:  19    -0.429480989259E+03    0.22370E-04   -0.25095E-04 22056   0.103E-01    0.135E-01
DAV:  20    -0.429480949979E+03    0.39279E-04   -0.29015E-05 12496   0.982E-02    0.656E-02
DAV:  21    -0.429480960965E+03   -0.10986E-04   -0.87803E-05 17040   0.590E-02    0.244E-02
DAV:  22    -0.429480962831E+03   -0.18656E-05   -0.13197E-05 10912   0.389E-02
   1 F= -.42948096E+03 E0= -.42948096E+03  d E =-.841297E-16  mag=    12.0005

F3, as DFT relaxed it:
P1; a 3.824, b 4.797, c 36.925, α 87.1, β 89.7, γ 66.7
Be 0.901 0.055 0.861
Be 0.297 0.328 0.670
Be 0.137 0.664 0.336
Cr 0.306 0.803 0.729
Cr 0.906 0.534 0.918
Cr 0.648 0.139 0.395
Cr 0.785 0.854 0.612
Cr 0.000 0.471 0.061
Cr 0.128 0.190 0.278
Pt 0.316 0.252 0.800
Pt 0.452 0.002 0.990
Pt 0.787 0.396 0.540
Pt 0.189 0.598 0.466
Pt 0.138 0.730 0.206
Pt 0.541 0.933 0.133
F 0.442 0.569 0.773
F 0.811 0.779 0.874
F 0.536 0.326 0.845
F 0.185 0.946 0.829
F 0.112 0.167 0.754
F 0.806 0.805 0.729
F 0.068 0.173 0.892
F 0.405 0.534 0.919
F 0.466 0.445 0.702
F 0.203 0.056 0.685
F 0.727 0.901 0.943
F 0.998 0.307 0.964
F 0.745 0.910 0.440
F 0.652 0.083 0.567
F 0.619 0.284 0.494
F 0.907 0.711 0.512
F 0.472 0.502 0.420
F 0.147 0.140 0.395
F 0.974 0.491 0.586
F 0.285 0.853 0.611
F 0.848 0.780 0.368
F 0.502 0.391 0.351
F 0.587 0.212 0.639
F 0.932 0.600 0.656
F 0.093 0.247 0.106
F 0.001 0.418 0.233
F 0.974 0.618 0.160
F 0.262 0.044 0.179
F 0.819 0.839 0.086
F 0.499 0.471 0.061
F 0.318 0.825 0.252
F 0.628 0.188 0.277
F 0.180 0.102 0.036
F 0.906 0.695 0.016
F 0.967 0.549 0.305
F 0.230 0.938 0.322
Be has 4 F at 1.55–1.56 Å; Cr has 6 F at 1.90–1.91 Å; Pt has 4 F at 1.98–1.99 Å.

The relaxation of F3 on the coarser k-mesh, printed by the script:
step   energy/eV  volume/Å³  force/(eV/Å)  pressure/GPa  cycles
   1  -644.11692    630.029        0.2438         0.723      24
   2   -644.1432    617.547        0.2433         1.616      13
   3  -644.19114    622.673        0.0277         -0.19      14
   4  -644.19148    620.941        0.0163         0.174      14

VASP's OSZICAR for F3, on the final 7×5×1 k-mesh:
       N       E                     dE             d eps       ncg     rms          rms(c)
DAV:   1     0.129464800588E+05    0.12946E+05   -0.22555E+05 23400   0.210E+03
DAV:   2     0.169800843449E+04   -0.11248E+05   -0.10642E+05 28785   0.116E+03
DAV:   3    -0.576157205891E+03   -0.22742E+04   -0.21061E+04 39405   0.580E+02
DAV:   4    -0.870072216358E+03   -0.29392E+03   -0.27456E+03 43170   0.271E+02
DAV:   5    -0.899567640833E+03   -0.29495E+02   -0.27518E+02 42720   0.749E+01
DAV:   6    -0.903522233552E+03   -0.39546E+01   -0.37263E+01 43155   0.308E+01    0.167E+02
DAV:   7    -0.650717679080E+03    0.25280E+03   -0.11235E+02 36840   0.720E+01    0.104E+02
DAV:   8    -0.641129254357E+03    0.95884E+01   -0.78716E+01 40680   0.513E+01    0.625E+01
DAV:   9    -0.644048377493E+03   -0.29191E+01   -0.16327E+01 42285   0.228E+01    0.517E+01
DAV:  10    -0.645362419140E+03   -0.13140E+01   -0.31518E+00 40620   0.116E+01    0.220E+01
DAV:  11    -0.644178753082E+03    0.11837E+01   -0.56621E+00 40305   0.238E+01    0.110E+01
DAV:  12    -0.644207986317E+03   -0.29233E-01   -0.11901E+00 42705   0.482E+00    0.517E+00
DAV:  13    -0.644197059121E+03    0.10927E-01   -0.92389E-02 42450   0.217E+00    0.448E+00
DAV:  14    -0.644198329409E+03   -0.12703E-02   -0.45713E-02 40875   0.210E+00    0.313E+00
DAV:  15    -0.644198975247E+03   -0.64584E-03   -0.20632E-02 41700   0.171E+00    0.860E-01
DAV:  16    -0.644197615545E+03    0.13597E-02   -0.16714E-02 40395   0.108E+00    0.366E-01
DAV:  17    -0.644197568350E+03    0.47195E-04   -0.38496E-03 39630   0.414E-01    0.285E-01
DAV:  18    -0.644197107697E+03    0.46065E-03   -0.35934E-04 38265   0.402E-01    0.204E-01
DAV:  19    -0.644196544343E+03    0.56335E-03   -0.52901E-04 40530   0.529E-01    0.142E-01
DAV:  20    -0.644196088673E+03    0.45567E-03   -0.53425E-04 38865   0.527E-01    0.786E-02
DAV:  21    -0.644195903516E+03    0.18516E-03   -0.73615E-04 38085   0.467E-01    0.540E-02
DAV:  22    -0.644195956297E+03   -0.52780E-04   -0.11159E-03 36480   0.197E-01    0.411E-02
DAV:  23    -0.644195967787E+03   -0.11490E-04   -0.19055E-04 31260   0.730E-02    0.451E-02
DAV:  24    -0.644195967970E+03   -0.18328E-06   -0.11108E-05 16680   0.263E-02
   1 F= -.64419597E+03 E0= -.64419597E+03  d E =-.143084E-31  mag=    17.9936

F1-3, as DFT relaxed it:
P1; a 3.824, b 4.790, c 36.961, α 92.6, β 90.6, γ 113.0
Be 0.990 0.280 0.204
Be 0.859 0.012 0.013
Be 0.031 0.332 0.320
Cr 0.010 0.804 0.262
Cr 0.378 0.539 0.072
Cr 0.730 0.139 0.596
Cr 0.555 0.855 0.379
Cr 0.846 0.488 0.955
Cr 0.701 0.201 0.738
Pt 0.399 0.090 0.143
Pt 0.565 0.399 0.450
Pt 0.177 0.602 0.524
Pt 0.699 0.740 0.810
Pt 0.302 0.944 0.884
Pt 0.715 0.670 0.667
F 0.900 0.552 0.218
F 0.525 0.776 0.116
F 0.270 0.394 0.172
F 0.625 0.011 0.188
F 0.161 0.157 0.234
F 0.510 0.804 0.262
F 0.186 0.177 0.098
F 0.877 0.536 0.072
F 0.857 0.450 0.289
F 0.123 0.060 0.305
F 0.571 0.895 0.044
F 0.224 0.283 0.028
F 0.628 0.915 0.550
F 0.695 0.084 0.424
F 0.740 0.289 0.496
F 0.447 0.715 0.478
F 0.904 0.506 0.570
F 0.231 0.139 0.595
F 0.370 0.492 0.404
F 0.055 0.855 0.379
F 0.543 0.770 0.620
F 0.863 0.362 0.641
F 0.747 0.214 0.352
F 0.399 0.602 0.335
F 0.747 0.258 0.910
F 0.833 0.425 0.784
F 0.869 0.628 0.856
F 0.580 0.054 0.838
F 0.019 0.851 0.929
F 0.347 0.489 0.954
F 0.514 0.835 0.764
F 0.201 0.201 0.738
F 0.687 0.130 0.982
F 0.954 0.741 0.999
F 0.887 0.570 0.714
F 0.568 0.977 0.693
Be has 4 F at 1.55–1.56 Å; Cr has 6 F at 1.90–1.92 Å; Pt has 4 F at 1.98–1.99 Å.

The relaxation of F1-3 on the coarser k-mesh, printed by the script:
step   energy/eV  volume/Å³  force/(eV/Å)  pressure/GPa  cycles
   1  -644.11281    630.421        0.2725         0.747      23
   2  -644.13738    618.095        0.2652         1.619      13
   3  -644.19223    623.614        0.0431        -0.158      15
   4  -644.19575     622.22        0.0371         0.107      14

VASP's OSZICAR for F1-3, on the final 7×5×1 k-mesh:
       N       E                     dE             d eps       ncg     rms          rms(c)
DAV:   1     0.129475311584E+05    0.12948E+05   -0.22547E+05 23445   0.210E+03
DAV:   2     0.167873870802E+04   -0.11269E+05   -0.10666E+05 29055   0.116E+03
DAV:   3    -0.578790206618E+03   -0.22575E+04   -0.20918E+04 39465   0.581E+02
DAV:   4    -0.871052000181E+03   -0.29226E+03   -0.27353E+03 43155   0.272E+02
DAV:   5    -0.899747379519E+03   -0.28695E+02   -0.26849E+02 42690   0.760E+01
DAV:   6    -0.903618432342E+03   -0.38711E+01   -0.36544E+01 43155   0.301E+01    0.167E+02
DAV:   7    -0.650687299874E+03    0.25293E+03   -0.11522E+02 36585   0.722E+01    0.104E+02
DAV:   8    -0.640740691421E+03    0.99466E+01   -0.79373E+01 40635   0.504E+01    0.630E+01
DAV:   9    -0.643495185889E+03   -0.27545E+01   -0.15837E+01 42135   0.246E+01    0.510E+01
DAV:  10    -0.645113785006E+03   -0.16186E+01   -0.41080E+00 41130   0.119E+01    0.222E+01
DAV:  11    -0.644163440022E+03    0.95034E+00   -0.61477E+00 39975   0.240E+01    0.912E+00
DAV:  12    -0.644197776123E+03   -0.34336E-01   -0.13375E+00 42690   0.521E+00    0.480E+00
DAV:  13    -0.644193288499E+03    0.44876E-02   -0.12226E-01 42105   0.239E+00    0.384E+00
DAV:  14    -0.644199552781E+03   -0.62643E-02   -0.48045E-02 41100   0.149E+00    0.252E+00
DAV:  15    -0.644202671942E+03   -0.31192E-02   -0.15677E-02 41520   0.114E+00    0.846E-01
DAV:  16    -0.644201786382E+03    0.88556E-03   -0.96117E-03 40665   0.723E-01    0.371E-01
DAV:  17    -0.644201700026E+03    0.86357E-04   -0.85646E-04 40650   0.226E-01    0.255E-01
DAV:  18    -0.644201679221E+03    0.20804E-04   -0.22669E-04 35145   0.343E-01    0.174E-01
DAV:  19    -0.644201499625E+03    0.17960E-03   -0.60358E-04 38730   0.370E-01    0.969E-02
DAV:  20    -0.644201237134E+03    0.26249E-03   -0.40430E-04 35475   0.357E-01    0.477E-02
DAV:  21    -0.644201171705E+03    0.65429E-04   -0.73857E-04 36885   0.215E-01    0.406E-02
DAV:  22    -0.644201170116E+03    0.15892E-05   -0.27516E-04 33735   0.843E-02    0.458E-02
DAV:  23    -0.644201180638E+03   -0.10523E-04   -0.20844E-05 17235   0.424E-02
   1 F= -.64420118E+03 E0= -.64420118E+03  d E =-.301944E-19  mag=    18.0008

S27, as DFT relaxed it:
P1; a 5.011, b 5.011, c 17.740, α 93.1, β 92.1, γ 90.0
Be 0.259 0.181 0.356
Be 0.169 0.238 0.856
Cr 0.439 0.483 0.005
Cr 0.938 0.984 0.004
Cr 0.991 0.446 0.505
Cr 0.490 0.946 0.505
Pt 0.474 0.443 0.206
Pt 0.980 0.950 0.204
Pt 0.946 0.469 0.704
Pt 0.439 0.976 0.705
F 0.258 0.804 0.034
F 0.494 0.078 0.406
F 0.674 0.627 0.473
F 0.029 0.285 0.406
F 0.132 0.299 0.037
F 0.815 0.288 0.243
F 0.159 0.936 0.305
F 0.352 0.417 0.311
F 0.135 0.603 0.169
F 0.173 0.755 0.475
F 0.610 0.471 0.103
F 0.797 0.965 0.102
F 0.966 0.618 0.603
F 0.067 0.015 0.905
F 0.275 0.481 0.907
F 0.620 0.165 0.975
F 0.809 0.136 0.533
F 0.282 0.647 0.743
F 0.408 0.133 0.810
F 0.927 0.324 0.806
F 0.601 0.302 0.668
F 0.747 0.666 0.973
F 0.305 0.264 0.537
F 0.472 0.807 0.602
Be has 4 F at 1.55–1.56 Å; Cr has 6 F at 1.90–1.92 Å; Pt has 4 F at 1.98–1.99 Å.

The relaxation of S27 on the coarser k-mesh, printed by the script:
step   energy/eV  volume/Å³  force/(eV/Å)  pressure/GPa  cycles
   1  -429.38592    454.243        0.2219         0.769      22
   2  -429.42666    445.217         0.219         1.248      12
   3  -429.46125    443.524        0.0408         0.042      14
   4  -429.45378    444.379        0.0682        -0.091      15
   5  -429.46172    444.522        0.0164          0.09      16

VASP's OSZICAR for S27, on the final 5×5×2 k-mesh:
       N       E                     dE             d eps       ncg     rms          rms(c)
DAV:   1     0.866169715048E+04    0.86617E+04   -0.14930E+05 22008   0.216E+03
DAV:   2     0.121880458323E+04   -0.74429E+04   -0.71031E+04 27416   0.118E+03
DAV:   3    -0.331109998788E+03   -0.15499E+04   -0.14446E+04 36760   0.615E+02
DAV:   4    -0.565582266972E+03   -0.23447E+03   -0.21575E+03 39496   0.308E+02
DAV:   5    -0.596127018970E+03   -0.30545E+02   -0.28554E+02 39832   0.912E+01
DAV:   6    -0.601383918422E+03   -0.52569E+01   -0.49296E+01 39376   0.413E+01    0.133E+02
DAV:   7    -0.434544054237E+03    0.16684E+03   -0.10004E+02 36432   0.712E+01    0.848E+01
DAV:   8    -0.428401275164E+03    0.61428E+01   -0.59226E+01 37696   0.614E+01    0.496E+01
DAV:   9    -0.430362164338E+03   -0.19609E+01   -0.94549E+00 39432   0.204E+01    0.408E+01
DAV:  10    -0.430244611039E+03    0.11755E+00   -0.23750E+00 36312   0.173E+01    0.120E+01
DAV:  11    -0.429434274909E+03    0.81034E+00   -0.33441E+00 38112   0.227E+01    0.974E+00
DAV:  12    -0.429472686264E+03   -0.38411E-01   -0.63822E-01 39072   0.386E+00    0.367E+00
DAV:  13    -0.429468143860E+03    0.45424E-02   -0.69025E-02 37216   0.210E+00    0.279E+00
DAV:  14    -0.429467881072E+03    0.26279E-03   -0.33490E-02 37824   0.135E+00    0.185E+00
DAV:  15    -0.429463660458E+03    0.42206E-02   -0.10221E-02 38144   0.156E+00    0.902E-01
DAV:  16    -0.429463484098E+03    0.17636E-03   -0.29481E-03 37768   0.355E-01    0.461E-01
DAV:  17    -0.429463486753E+03   -0.26547E-05   -0.53721E-04 35984   0.182E-01    0.389E-01
DAV:  18    -0.429463410038E+03    0.76715E-04   -0.17294E-04 29208   0.186E-01    0.183E-01
DAV:  19    -0.429463391401E+03    0.18637E-04   -0.25284E-04 31800   0.104E-01    0.133E-01
DAV:  20    -0.429463353208E+03    0.38192E-04   -0.20405E-05 16968   0.899E-02    0.636E-02
DAV:  21    -0.429463357437E+03   -0.42290E-05   -0.75271E-05 24112   0.567E-02
   1 F= -.42946336E+03 E0= -.42946336E+03  d E =-.237222E-13  mag=    11.9989

S29, as DFT relaxed it:
P1; a 4.968, b 5.160, c 17.759, α 92.9, β 96.1, γ 90.4
Be 0.728 0.571 0.199
Be 0.454 0.067 0.198
Cr 0.773 0.559 0.008
Cr 0.271 0.060 0.009
Cr 0.824 0.480 0.487
Cr 0.322 0.979 0.486
Pt 0.073 0.260 0.314
Pt 0.108 0.715 0.847
Pt 0.931 0.417 0.687
Pt 0.439 0.913 0.690
F 0.708 0.543 0.111
F 0.137 0.981 0.386
F 0.144 0.289 0.515
F 0.930 0.508 0.388
F 0.964 0.876 0.036
F 0.552 0.346 0.224
F 0.639 0.843 0.226
F 0.019 0.525 0.236
F 0.181 0.024 0.230
F 0.621 0.171 0.454
F 0.446 0.742 0.987
F 0.428 0.049 0.111
F 0.720 0.462 0.586
F 0.104 0.052 0.907
F 0.102 0.378 0.031
F 0.816 0.572 0.902
F 0.025 0.792 0.517
F 0.617 0.250 0.727
F 0.417 0.854 0.799
F 0.128 0.379 0.788
F 0.256 0.579 0.651
F 0.578 0.242 0.981
F 0.502 0.669 0.457
F 0.513 0.975 0.584
Be has 4 F at 1.54–1.56 Å; Cr has 6 F at 1.89–1.92 Å; Pt has 4 F at 1.98–2.00 Å.

The relaxation of S29 on the coarser k-mesh, printed by the script:
step   energy/eV  volume/Å³  force/(eV/Å)  pressure/GPa  cycles
   1  -429.21669    466.189        0.2231         0.729      24
   2  -429.26197    456.915        0.2325         1.175      12
   3  -429.29217     449.25        0.1134         0.122      14
   4  -429.29103    452.896        0.1008        -0.265      18
   5  -429.30281    454.635        0.0506          0.06      15
   6  -429.30626    452.367          0.07         0.146      16
   7  -429.30684    450.971        0.0448         0.105      15
   8  -429.30864    451.568        0.0425         0.057      13
   9  -429.30867    452.045        0.0186         0.122      15

VASP's OSZICAR for S29, on the final 5×5×2 k-mesh:
       N       E                     dE             d eps       ncg     rms          rms(c)
DAV:   1     0.870041911376E+04    0.87004E+04   -0.14952E+05 21920   0.212E+03
DAV:   2     0.123620296754E+04   -0.74642E+04   -0.71237E+04 27528   0.118E+03
DAV:   3    -0.325976796478E+03   -0.15622E+04   -0.14566E+04 36672   0.617E+02
DAV:   4    -0.563989509942E+03   -0.23801E+03   -0.21878E+03 39696   0.310E+02
DAV:   5    -0.595348039905E+03   -0.31359E+02   -0.29133E+02 39720   0.903E+01
DAV:   6    -0.600822085191E+03   -0.54740E+01   -0.51086E+01 39568   0.420E+01    0.134E+02
DAV:   7    -0.433691111012E+03    0.16713E+03   -0.95955E+01 35896   0.722E+01    0.851E+01
DAV:   8    -0.427998449116E+03    0.56927E+01   -0.56965E+01 37496   0.586E+01    0.501E+01
DAV:   9    -0.430090758945E+03   -0.20923E+01   -0.98128E+00 39520   0.212E+01    0.410E+01
DAV:  10    -0.430097196358E+03   -0.64374E-02   -0.21326E+00 37168   0.154E+01    0.132E+01
DAV:  11    -0.429280105118E+03    0.81709E+00   -0.33672E+00 37856   0.221E+01    0.101E+01
DAV:  12    -0.429313913793E+03   -0.33809E-01   -0.60475E-01 38752   0.381E+00    0.388E+00
DAV:  13    -0.429310748595E+03    0.31652E-02   -0.70278E-02 38304   0.199E+00    0.305E+00
DAV:  14    -0.429312238038E+03   -0.14894E-02   -0.33053E-02 37904   0.143E+00    0.204E+00
DAV:  15    -0.429308892621E+03    0.33454E-02   -0.90757E-03 38280   0.141E+00    0.105E+00
DAV:  16    -0.429308465028E+03    0.42759E-03   -0.37095E-03 37200   0.371E-01    0.530E-01
DAV:  17    -0.429308430226E+03    0.34803E-04   -0.52357E-04 38104   0.240E-01    0.440E-01
DAV:  18    -0.429308238316E+03    0.19191E-03   -0.16342E-04 31840   0.194E-01    0.178E-01
DAV:  19    -0.429308183171E+03    0.55145E-04   -0.26150E-04 32912   0.106E-01    0.138E-01
DAV:  20    -0.429308043067E+03    0.14010E-03   -0.13615E-05 16840   0.157E-01    0.408E-02
DAV:  21    -0.429308001533E+03    0.41534E-04   -0.16400E-04 31288   0.106E-01    0.301E-02
DAV:  22    -0.429307976118E+03    0.25416E-04   -0.28642E-05 16352   0.721E-02    0.411E-02
DAV:  23    -0.429307960357E+03    0.15761E-04   -0.21731E-05 17248   0.805E-02    0.478E-02
DAV:  24    -0.429307966423E+03   -0.60663E-05   -0.96016E-05 25088   0.579E-02
   1 F= -.42930797E+03 E0= -.42930797E+03  d E =-.109736E-23  mag=    12.0019

S40, as DFT relaxed it:
Cc; a 7.033, b 7.094, c 18.035, α 90.0, β 98.8, γ 90.0
Be 4a 0.438 0.122 0.649
Cr 4a 0.145 0.905 0.000
Cr 4a 0.644 0.903 0.001
Pt 4a 0.543 0.899 0.800
Pt 4a 0.537 0.397 0.799
F 4a 0.051 0.001 0.902
F 4a 0.247 0.174 0.599
F 4a 0.382 0.163 0.467
F 4a 0.590 0.060 0.600
F 4a 0.225 0.153 0.029
F 4a 0.606 0.648 0.760
F 4a 0.518 0.299 0.694
F 4a 0.399 0.951 0.699
F 4a 0.466 0.148 0.836
F 4a 0.565 0.845 0.477
F 4a 0.696 0.856 0.902
F 4a 0.906 0.972 0.032
Be has 4 F at 1.55–1.56 Å; Cr has 6 F at 1.89–1.92 Å; Pt has 4 F at 1.98–2.00 Å.

The relaxation of S40 on the coarser k-mesh, printed by the script:
step   energy/eV  volume/Å³  force/(eV/Å)  pressure/GPa  cycles
   1  -429.28978    455.378         0.244         0.777      22
   2  -429.32837    446.328        0.2362         1.415      13
   3  -429.36862    444.605        0.0322         0.004      14

VASP's OSZICAR for S40, on the final 5×5×2 k-mesh:
       N       E                     dE             d eps       ncg     rms          rms(c)
DAV:   1     0.872597467993E+04    0.87260E+04   -0.14978E+05 15184   0.214E+03
DAV:   2     0.124140843514E+04   -0.74846E+04   -0.71422E+04 19040   0.118E+03
DAV:   3    -0.327809702564E+03   -0.15692E+04   -0.14624E+04 25400   0.618E+02
DAV:   4    -0.564788880936E+03   -0.23698E+03   -0.21814E+03 27376   0.310E+02
DAV:   5    -0.595853297519E+03   -0.31064E+02   -0.28909E+02 27504   0.909E+01
DAV:   6    -0.601336208520E+03   -0.54829E+01   -0.51178E+01 27280   0.416E+01    0.132E+02
DAV:   7    -0.434363825236E+03    0.16697E+03   -0.99273E+01 25128   0.716E+01    0.840E+01
DAV:   8    -0.428232462651E+03    0.61314E+01   -0.58457E+01 26032   0.612E+01    0.491E+01
DAV:   9    -0.430188104958E+03   -0.19556E+01   -0.94470E+00 27184   0.205E+01    0.408E+01
DAV:  10    -0.430175814862E+03    0.12290E-01   -0.22792E+00 25544   0.161E+01    0.130E+01
DAV:  11    -0.429337849641E+03    0.83797E+00   -0.34251E+00 26344   0.233E+01    0.997E+00
DAV:  12    -0.429377676746E+03   -0.39827E-01   -0.64700E-01 27096   0.390E+00    0.358E+00
DAV:  13    -0.429374215879E+03    0.34609E-02   -0.66607E-02 25928   0.202E+00    0.268E+00
DAV:  14    -0.429373848844E+03    0.36703E-03   -0.35059E-02 26056   0.143E+00    0.178E+00
DAV:  15    -0.429369678220E+03    0.41706E-02   -0.11268E-02 26336   0.159E+00    0.862E-01
DAV:  16    -0.429369651897E+03    0.26323E-04   -0.31411E-03 26408   0.374E-01    0.449E-01
DAV:  17    -0.429369682032E+03   -0.30135E-04   -0.52200E-04 24864   0.179E-01    0.357E-01
DAV:  18    -0.429369599976E+03    0.82056E-04   -0.10968E-04 18720   0.175E-01    0.174E-01
DAV:  19    -0.429369580716E+03    0.19260E-04   -0.25699E-04 22208   0.103E-01    0.133E-01
DAV:  20    -0.429369539782E+03    0.40934E-04   -0.29527E-05 12176   0.104E-01    0.639E-02
DAV:  21    -0.429369546958E+03   -0.71759E-05   -0.98508E-05 18352   0.613E-02
   1 F= -.42936955E+03 E0= -.42936955E+03  d E =-.911483E-15  mag=    11.9990

S60, as DFT relaxed it:
P1; a 3.818, b 8.820, c 12.614, α 85.3, β 81.8, γ 89.8
Be 0.584 0.765 0.995
Be 0.582 0.265 0.995
Cr 0.266 0.995 0.169
Cr 0.424 0.534 0.821
Cr 0.740 0.492 0.169
Cr 0.906 0.037 0.822
Pt 0.272 0.297 0.606
Pt 0.886 0.228 0.386
Pt 0.263 0.799 0.612
Pt 0.393 0.726 0.380
F 0.203 0.083 0.304
F 0.496 0.445 0.687
F 0.582 0.371 0.470
F 0.060 0.150 0.521
F 0.219 0.798 0.244
F 0.765 0.995 0.171
F 0.953 0.231 0.741
F 0.926 0.535 0.820
F 0.766 0.686 0.088
F 0.338 0.893 0.040
F 0.855 0.842 0.903
F 0.379 0.637 0.950
F 0.707 0.582 0.301
F 0.956 0.947 0.690
F 0.095 0.865 0.472
F 0.549 0.656 0.520
F 0.241 0.491 0.170
F 0.707 0.298 0.249
F 0.452 0.731 0.746
F 0.405 0.037 0.820
F 0.312 0.189 0.089
F 0.790 0.391 0.039
F 0.400 0.340 0.902
F 0.832 0.138 0.951
Be has 4 F at 1.56 Å; Cr has 6 F at 1.89–1.92 Å; Pt has 4 F at 1.98–2.00 Å.

The relaxation of S60 on the coarser k-mesh, printed by the script:
step   energy/eV  volume/Å³  force/(eV/Å)  pressure/GPa  cycles
   1   -429.1898    423.005        0.2214          0.72      23
   2  -429.20783    414.594        0.2236         1.607      14
   3  -429.23865    417.876         0.034        -0.291      14
   4  -429.23825    416.551        0.0236         0.315      14
   5   -429.2397     417.34        0.0116         0.318      12
   6   -429.2393    418.933        0.0137         0.045      12

VASP's OSZICAR for S60, on the final 6×3×2 k-mesh:
       N       E                     dE             d eps       ncg     rms          rms(c)
DAV:   1     0.881821603009E+04    0.88182E+04   -0.15060E+05 16984   0.218E+03
DAV:   2     0.123606844517E+04   -0.75821E+04   -0.72273E+04 20960   0.120E+03
DAV:   3    -0.334339005899E+03   -0.15704E+04   -0.14628E+04 28240   0.625E+02
DAV:   4    -0.566140699680E+03   -0.23180E+03   -0.21356E+03 30408   0.306E+02
DAV:   5    -0.595940748174E+03   -0.29800E+02   -0.27745E+02 30640   0.906E+01
DAV:   6    -0.601007634568E+03   -0.50669E+01   -0.46770E+01 30320   0.411E+01    0.135E+02
DAV:   7    -0.433939509521E+03    0.16707E+03   -0.87001E+01 27656   0.731E+01    0.863E+01
DAV:   8    -0.428278888229E+03    0.56606E+01   -0.56104E+01 28864   0.593E+01    0.492E+01
DAV:   9    -0.429835487241E+03   -0.15566E+01   -0.89151E+00 30256   0.200E+01    0.412E+01
DAV:  10    -0.429969157143E+03   -0.13367E+00   -0.18652E+00 28440   0.138E+01    0.156E+01
DAV:  11    -0.429236826221E+03    0.73233E+00   -0.30607E+00 29152   0.218E+01    0.111E+01
DAV:  12    -0.429264153731E+03   -0.27328E-01   -0.53871E-01 29968   0.366E+00    0.397E+00
DAV:  13    -0.429253563543E+03    0.10590E-01   -0.68900E-02 29600   0.207E+00    0.315E+00
DAV:  14    -0.429250602508E+03    0.29610E-02   -0.36289E-02 29024   0.139E+00    0.199E+00
DAV:  15    -0.429243975331E+03    0.66272E-02   -0.99562E-03 29168   0.174E+00    0.117E+00
DAV:  16    -0.429243874978E+03    0.10035E-03   -0.56939E-03 28384   0.411E-01    0.497E-01
DAV:  17    -0.429243804272E+03    0.70706E-04   -0.70972E-04 29032   0.315E-01    0.391E-01
DAV:  18    -0.429243556741E+03    0.24753E-03   -0.58416E-04 27600   0.194E-01    0.158E-01
DAV:  19    -0.429243442037E+03    0.11470E-03   -0.26517E-04 24832   0.160E-01    0.928E-02
DAV:  20    -0.429243383230E+03    0.58807E-04   -0.83940E-05 17736   0.110E-01    0.305E-02
DAV:  21    -0.429243386501E+03   -0.32708E-05   -0.16125E-04 23064   0.743E-02    0.342E-02
DAV:  22    -0.429243378424E+03    0.80769E-05   -0.90028E-06 11248   0.485E-02
   1 F= -.42924338E+03 E0= -.42924338E+03  d E =-.590642E-16  mag=    12.0009

S115, as DFT relaxed it:
P1; a 3.812, b 4.755, c 12.714, α 91.4, β 97.6, γ 113.0
Be 0.202 0.694 0.999
Cr 0.300 0.237 0.171
Cr 0.608 0.152 0.828
Pt 0.487 0.620 0.616
Pt 0.425 0.770 0.384
F 0.261 0.064 0.305
F 0.651 0.326 0.695
F 0.576 0.485 0.475
F 0.336 0.905 0.525
F 0.532 0.633 0.247
F 0.802 0.240 0.173
F 0.376 0.756 0.752
F 0.106 0.150 0.826
F 0.090 0.846 0.092
F 0.323 0.436 0.042
F 0.856 0.544 0.907
F 0.541 0.950 0.956
Be has 4 F at 1.56 Å; Cr has 6 F at 1.90–1.91 Å; Pt has 4 F at 1.98–2.00 Å.

The relaxation of S115 on the coarser k-mesh, printed by the script:
step   energy/eV  volume/Å³  force/(eV/Å)  pressure/GPa  cycles
   1   -214.4534    212.366        0.2012         0.664      20
   2  -214.46273    208.141        0.2029         1.527      13
   3  -214.47642    209.536        0.0324        -0.244      13
   4  -214.47736    209.488        0.0141         0.074      14

VASP's OSZICAR for S115, on the final 7×5×2 k-mesh:
       N       E                     dE             d eps       ncg     rms          rms(c)
DAV:   1     0.402673604424E+04    0.40267E+04   -0.79664E+04 15920   0.215E+03
DAV:   2     0.453150799903E+03   -0.35736E+04   -0.34074E+04 20424   0.121E+03
DAV:   3    -0.228454610510E+03   -0.68161E+03   -0.64120E+03 26600   0.564E+02
DAV:   4    -0.296395711167E+03   -0.67941E+02   -0.64353E+02 27832   0.205E+02
DAV:   5    -0.300584999855E+03   -0.41893E+01   -0.38756E+01 26552   0.400E+01
DAV:   6    -0.301070302994E+03   -0.48530E+00   -0.46130E+00 27696   0.127E+01    0.968E+01
DAV:   7    -0.216836288396E+03    0.84234E+02   -0.53106E+01 24176   0.738E+01    0.610E+01
DAV:   8    -0.213952136331E+03    0.28842E+01   -0.21571E+01 26576   0.438E+01    0.384E+01
DAV:   9    -0.214777215657E+03   -0.82508E+00   -0.47810E+00 26880   0.232E+01    0.294E+01
DAV:  10    -0.214695971526E+03    0.81244E-01   -0.10646E+00 25096   0.170E+01    0.715E+00
DAV:  11    -0.214487959094E+03    0.20801E+00   -0.14358E+00 26656   0.183E+01    0.586E+00
DAV:  12    -0.214488291745E+03   -0.33265E-03   -0.22494E-01 25992   0.361E+00    0.223E+00
DAV:  13    -0.214480877899E+03    0.74138E-02   -0.24300E-02 26680   0.231E+00    0.259E+00
DAV:  14    -0.214479608418E+03    0.12695E-02   -0.16907E-02 26280   0.124E+00    0.155E+00
DAV:  15    -0.214478566652E+03    0.10418E-02   -0.39393E-03 25856   0.122E+00    0.307E-01
DAV:  16    -0.214478673241E+03   -0.10659E-03   -0.11653E-03 26696   0.341E-01    0.130E-01
DAV:  17    -0.214478705351E+03   -0.32110E-04   -0.18285E-04 24048   0.129E-01    0.597E-02
DAV:  18    -0.214478706466E+03   -0.11151E-05   -0.64383E-05 24208   0.116E-01    0.445E-02
DAV:  19    -0.214478699621E+03    0.68452E-05   -0.12129E-05 12776   0.585E-02    0.211E-02
DAV:  20    -0.214478700248E+03   -0.62671E-06   -0.26982E-05 14760   0.496E-02
   1 F= -.21447870E+03 E0= -.21447870E+03  d E =-.491257E-22  mag=     5.9997

BePtF6, as DFT relaxed it:
R-3; a 4.664, b 4.664, c 12.679, α 90.0, β 90.0, γ 120.0
Be 3b 0.333 0.667 0.167
Pt 3a 0.000 0.000 0.000
F 18f 0.325 0.356 0.088
Be has 6 F at 1.74 Å; Pt has 6 F at 1.95 Å.

The relaxation of BePtF6 on the coarser k-mesh, printed by the script:
step  energy/eV  volume/Å³  force/(eV/Å)  pressure/GPa  cycles
   1   -89.7702     80.462         0.109        -0.809       8
   2   -89.7706     78.863        0.1023         0.575      12
   3  -89.77499     79.631        0.0045         0.074      10

VASP's OSZICAR for BePtF6, on the final 6×7×6 k-mesh:
       N       E                     dE             d eps       ncg     rms          rms(c)
DAV:   1    -0.898415760186E+02   -0.89842E+02   -0.19959E+00 11860   0.203E+01    0.335E+00
DAV:   2    -0.897739114471E+02    0.67665E-01   -0.20267E-01 18432   0.607E+00    0.936E-01
DAV:   3    -0.897754871948E+02   -0.15757E-02   -0.32281E-02 18064   0.214E+00    0.647E-01
DAV:   4    -0.897747775641E+02    0.70963E-03   -0.32141E-03 17352   0.584E-01    0.226E-01
DAV:   5    -0.897748494820E+02   -0.71918E-04   -0.51597E-04 18148   0.254E-01    0.121E-01
DAV:   6    -0.897748675521E+02   -0.18070E-04   -0.62436E-05 17184   0.867E-02    0.721E-02
DAV:   7    -0.897748673322E+02    0.21991E-06   -0.28870E-06 10092   0.344E-02
   1 F= -.89774867E+02 E0= -.89774867E+02  d E =-.727915E-31

CrPtF6, as DFT relaxed it:
R-3; a 4.896, b 4.896, c 13.802, α 90.0, β 90.0, γ 120.0
Cr 3a 0.000 0.000 0.000
Pt 3b 0.333 0.667 0.167
F 18f 0.668 0.016 0.253
Cr has 6 F at 1.91 Å; Pt has 6 F at 2.06 Å.

The relaxation of CrPtF6 on the coarser k-mesh, printed by the script:
step   energy/eV  volume/Å³  force/(eV/Å)  pressure/GPa  cycles
   1  -101.62881     98.377        0.1411         -1.08      18
   2  -101.64174      96.42        0.1299          -0.3      14
   3  -101.64965     94.701        0.0489         0.125      11
   4  -101.65102     95.288        0.0167         0.261      12
   5  -101.65091     95.812        0.0049        -0.163      13
   6  -101.65108     95.494        0.0012         0.002      13

VASP's OSZICAR for CrPtF6, on the final 9×8×7 k-mesh:
       N       E                     dE             d eps       ncg     rms          rms(c)
DAV:   1     0.119186000759E+04    0.11919E+04   -0.47130E+04 86286   0.211E+03
DAV:   2    -0.679210802909E+01   -0.11987E+04   -0.11150E+04 78784   0.112E+03
DAV:   3    -0.140975749456E+03   -0.13418E+03   -0.12836E+03 96968   0.352E+02
DAV:   4    -0.147007958207E+03   -0.60322E+01   -0.57294E+01 92376   0.773E+01
DAV:   5    -0.147280608928E+03   -0.27265E+00   -0.26466E+00 76280   0.132E+01
DAV:   6    -0.147308518703E+03   -0.27910E-01   -0.27724E-01 91032   0.535E+00    0.530E+01
DAV:   7    -0.104032187291E+03    0.43276E+02   -0.35333E+01 80672   0.754E+01    0.310E+01
DAV:   8    -0.101635966435E+03    0.23962E+01   -0.71241E+00 90832   0.274E+01    0.288E+01
DAV:   9    -0.101647524057E+03   -0.11558E-01   -0.32034E+00 93144   0.234E+01    0.249E+01
DAV:  10    -0.101651965932E+03   -0.44419E-02   -0.37935E-01 90680   0.932E+00    0.184E+01
DAV:  11    -0.101713678623E+03   -0.61713E-01   -0.30422E-01 84008   0.749E+00    0.417E+00
DAV:  12    -0.101672122089E+03    0.41557E-01   -0.12600E-01 93904   0.753E+00    0.822E-01
DAV:  13    -0.101675212205E+03   -0.30901E-02   -0.30007E-02 94616   0.170E+00    0.463E-01
DAV:  14    -0.101674174725E+03    0.10375E-02   -0.41804E-03 93384   0.104E+00    0.213E-01
DAV:  15    -0.101673960991E+03    0.21373E-03   -0.83927E-04 86664   0.311E-01    0.115E-01
DAV:  16    -0.101673978453E+03   -0.17462E-04   -0.88548E-05 87872   0.108E-01    0.703E-02
DAV:  17    -0.101673996972E+03   -0.18518E-04   -0.34734E-05 88896   0.910E-02    0.536E-02
DAV:  18    -0.101673993544E+03    0.34278E-05   -0.39710E-06 43592   0.335E-02    0.214E-02
DAV:  19    -0.101673994924E+03   -0.13804E-05   -0.22854E-06 38392   0.529E-02
   1 F= -.10167399E+03 E0= -.10165123E+03  d E =-.455269E-01  mag=     4.0000

PtF3, as DFT relaxed it:
R-3c; a 4.965, b 4.965, c 14.586, α 90.0, β 90.0, γ 120.0
Pt 6b 0.000 0.000 0.500
F 18e 0.336 0.336 0.250
Pt has 6 F at 2.05 Å.

The relaxation of PtF3 on the coarser k-mesh, printed by the script:
step   energy/eV  volume/Å³  force/(eV/Å)  pressure/GPa  cycles
   1   -129.1513     117.96        0.2262        -0.573      21
   2  -129.20884     115.61        0.2182        -0.456      13
   3  -129.32059    110.403        0.1564        -0.571      14
   4  -129.38774    104.762        0.0247        -0.509      15
   5  -129.39628    103.692          0.02        -0.235      11
   6  -129.39649    103.809        0.0045         0.016      13

VASP's OSZICAR for PtF3, on the final 8×9×7 k-mesh:
       N       E                     dE             d eps       ncg     rms          rms(c)
DAV:   1     0.124829700242E+04    0.12483E+04   -0.50766E+04 54352   0.184E+03
DAV:   2    -0.436920643855E+02   -0.12920E+04   -0.11842E+04 67280   0.102E+03
DAV:   3    -0.175528091447E+03   -0.13184E+03   -0.12625E+03 85624   0.302E+02
DAV:   4    -0.179578814732E+03   -0.40507E+01   -0.39212E+01 82192   0.559E+01
DAV:   5    -0.179678552585E+03   -0.99738E-01   -0.99175E-01 69496   0.774E+00
DAV:   6    -0.179683917039E+03   -0.53645E-02   -0.53540E-02 80968   0.188E+00    0.673E+01
DAV:   7    -0.131430052528E+03    0.48254E+02   -0.13757E+01 61828   0.271E+01    0.472E+01
DAV:   8    -0.129379492707E+03    0.20506E+01   -0.14108E+01 79584   0.400E+01    0.340E+01
DAV:   9    -0.129798687493E+03   -0.41919E+00   -0.12851E+00 74848   0.856E+00    0.327E+01
DAV:  10    -0.129582900973E+03    0.21579E+00   -0.47649E-01 80336   0.947E+00    0.932E+00
DAV:  11    -0.129383220678E+03    0.19968E+00   -0.43174E-01 81308   0.974E+00    0.402E+00
DAV:  12    -0.129392845302E+03   -0.96246E-02   -0.79973E-02 61708   0.188E+00    0.108E+00
DAV:  13    -0.129393488938E+03   -0.64364E-03   -0.38542E-03 79848   0.537E-01    0.145E+00
DAV:  14    -0.129392856288E+03    0.63265E-03   -0.19978E-03 76304   0.421E-01    0.378E-01
DAV:  15    -0.129392981449E+03   -0.12516E-03   -0.37544E-04 84472   0.184E-01    0.215E-01
DAV:  16    -0.129393081256E+03   -0.99807E-04   -0.12018E-04 77480   0.159E-01    0.263E-01
DAV:  17    -0.129393072421E+03    0.88348E-05   -0.15370E-05 64128   0.443E-02    0.800E-02
DAV:  18    -0.129393073126E+03   -0.70497E-06   -0.37414E-06 42756   0.244E-02
   1 F= -.12939307E+03 E0= -.12939006E+03  d E =-.602813E-02  mag=     1.9999
